# A swap for S4: Zr2Si3Se9O

Its self-consistent runs, the preliminary ones and those for corrections included. Energies and band edges depend on the cutoff and k-points, and different programs and functionals share no zero. A gap that is reported also takes in k-points off these meshes
| Program | Functional | Cutoff (eV) | Cell | Å³/atom | k-points | Energy (eV) | Band edges on its mesh (eV) | Pressure (GPa) | Largest force (eV/Å) |
| --- | --- | --- | --- | --- | --- | --- | --- | --- | --- |
| Our DFT code | r2scan+rvv10 | 500 | Zr4Si6O2Se18 | 26.376 | 9 | −120353.70947 | 6.1383 6.8076 | −0.199 | 0.0993 |
| Our DFT code | r2scan+rvv10 | 500 | Zr4Si6O2Se18 | 26.332 | 14 | −120353.72258 | 6.2071 6.7905 | 0.000 | 0.0021 |
| Our DFT code | r2scan+rvv10 | 500 | Zr4Si6O2Se18 | 26.332 | 34 | −120353.72483 | 6.2066 6.7867 | −0.002 | 0.0023 |
| Our DFT code | r2scan+rvv10 | 500 | Zr4Si6O2Se18 | 26.332 | 17 | −120353.72482 | 6.2066 6.7907 | −0.002 | 0.0023 |
| Our DFT code | r2scan+rvv10 | 500 | Zr12Si18O6Se54 | 26.332 | 4 | −361058.78741 | 6.2142 6.6655 | 0.055 | 0.0137 |
| Our DFT code | r2scan+rvv10 (spin) | 500 | Zr12Si18O6Se54 | 26.332 | 4 | −361058.78741 | 6.2142 6.6655 | 0.055 | 0.0137 |
| Our DFT code | r2scan+rvv10 | 500 | Zr12Si18O6Se54 | 26.332 | 4 | −361058.32131 | 6.1638 6.6876 | 0.204 | 0.0184 |
| Our DFT code | r2scan+rvv10 (spin) | 500 | Zr12Si18O6Se54 | 26.332 | 4 | −361058.32131 | 6.1638 6.6876 | 0.204 | 0.0184 |
| Our DFT code | r2scan+rvv10 | 500 | Zr12Si18O6Se54 | 26.332 | 4 | −361058.20361 | 6.2240 6.7176 | −0.033 | 0.0209 |
| Our DFT code | r2scan+rvv10 (spin) | 500 | Zr12Si18O6Se54 | 26.332 | 4 | −361058.20361 | 6.2240 6.7176 | −0.033 | 0.0208 |
| Our DFT code | r2scan+rvv10 | 500 | Zr4Si6O2Se18 | 26.332 | 14 | −120353.72258 | 6.2071 6.7905 |  |  |
| Our DFT code | r2scan+rvv10 | 500 | Zr4Si6O2Se18 | 26.332 | 10 | −120353.71965 | 6.2076 6.7864 | 0.002 | 0.0025 |
| Our DFT code | r2scan+rvv10 | 500 | Zr12Si18O6Se54 | 26.332 | 10 | −361058.79899 | 6.2132 6.6649 | 0.052 | 0.0144 |
| Our DFT code | r2scan+rvv10 | 500 | Zr12Si18O6Se54 | 26.332 | 4 | −361061.15874 | 6.2075 6.7870 | 0.007 | 0.0138 |
